# Piezoelectricity, polarisation and second harmonics: Na2Cu4TeCl8, polymorph F1

The nominal charges in Na2Cu4TeCl8 are Na +1, Cu +2, Te -2 and Cl -1. F1-1 changed in the relaxation for its vibrations, so these results are of the changed structure.

Settings, polymorph F1 of Na2Cu4TeCl8
Our DFT code, 500 eV, 0 K, no spin or spin–orbit coupling; structure and forces: r²SCAN+rVV10; field response: r²SCAN
state that was run: F1-1
error bars cover: the Born charges and frequencies, but not the strained cells' k-mesh, cutoff or step; for any second harmonics, the program's bound; never the functional's error or temperature
not calculated: domains, averaging over orderings

Piezoelectric stress tensor e (C/m²), atoms free, polymorph F1 of Na2Cu4TeCl8, point group 1, single domain
   xx      yy      zz      yz      xz      xy
x  0.050   -0.107  0.060   -0.139  -0.076  0.113
y  0.051   0.046   -0.096  -0.064  -0.089  -0.051
z  -0.094  -0.021  0.095   -0.035  -0.102  -0.036
largest in size: 0.14 ± 0.01 C/m²

Piezoelectric strain tensor d
lowest elastic eigenvalue, with shear constants doubled: 3.3 GPa; lowest mode: 33 cm⁻¹
largest entry: d₁₆ = 41.2 pC/N
largest longitudinal over all directions: 35.8 ± 2.2 pC/N

Polarisation, linear in the Born charges, from the nearest centrosymmetric arrangement in the cell
largest shift: 2.19 Å
polarisation: undefined, no reference near enough

Static second-harmonic coefficients
not calculated

Wall time and hardware
Our DFT code, r²SCAN+rVV10, the stress and forces of a strained cell: 15 atoms (P1 at rest), 5×5×5 k-points, 500 eV, 122 s (median of 8 runs) on 16 CPU threads (Intel(R) Xeon(R) Processor @ 2.30GHz)
Our DFT code, r²SCAN+rVV10, the stress and forces of a strained cell: 15 atoms (P1 at rest), 5×5×5 k-points, 500 eV, 117 s (median of 4 runs) on 16 CPU threads (Intel(R) Xeon(R) Processor)
